# Powder patterns and thermal motion: Hg2Ge3Ru3Pb4F44, polymorph S349

DFT here is VASP in r²SCAN+rVV10.

The nominal charges in Hg2Ge3Ru3Pb4F44 are Hg +2, Ge +4, Ru +4, Pb +4 and F -1.

Conventional cell of polymorph S349 at 300 K, from DFT's static cell and the learned potential's expansion by zero-point and thermal motion together
| Space group | a (Å) | b | c | α (°) | β | γ |
| --- | --- | --- | --- | --- | --- | --- |
| P1 | 5.336 | 9.978 | 16.399 | 107.7 | 92.0 | 96.7 |

Its highest X-ray peaks from 2θ = 3.1° to 70°, simulated for a wavelength of 1.5406 Å and lines 0.12° wide, each given by the reflection that adds the most at its top, and how far the learned potential's own cell would shift that
| h k l | d (Å) | 2θ (°) | Peak's height (highest = 100) | Shift in 2θ (°) |
| --- | --- | --- | --- | --- |
| 0 0 1 | 15.579 | 5.67 | 100 | −0.03 |
| 1 1 0 | 4.367 | 20.32 | 38 | −0.14 |
| 1 1 −2 | 4.195 | 21.16 | 27 | −0.18 |
| −1 1 2 | 3.984 | 22.30 | 43 | −0.15 |
| 1 −2 0 | 3.776 | 23.54 | 32 | −0.08 |
| 1 2 −3 | 3.197 | 27.89 | 25 | −0.18 |

Mean square displacements in S349 at 300 K, in the learned potential (Å²)
| F | Ge | Ru | Hg | Pb |
| --- | --- | --- | --- | --- |
| 0.0349 | 0.0243 | 0.0215 | 0.0194 | 0.0173 |

Limits and warnings
Texture, absorption, anomalous scattering and diffuse scattering are left out.
The neutron pattern is the nuclei's alone, with no magnetic lines.
Neutrons are strongly absorbed by natural Hg, and that absorption is left out.
With the force constants interpolated between the supercell's own wave vectors, S349 has imaginary modes down to 0.06i THz, which are left out of any sum that meets them. At q = (−1/17, 1/17, 2/17) in the conventional cell's reciprocal axes, interpolation gives 0.06i THz, and a supercell that holds that wave vector gives 0.18 THz. So that mode is an artefact of the interpolation.
In S349 57% of the rms force at 600 K isn't harmonic, so its values at that temperature and above are rough.
For Hg in S349 47% of the rms force isn't harmonic at 300 K, so that element's motion is rough from there.
No separate long-range electric term is added to the phonons, so the splitting of longitudinal from transverse optical modes is missing at Γ and rough near it.
